# A search under pressure: ZnSb12O19

DFT here is VASP in r²SCAN+rVV10.

S212 at 5 GPa, as DFT relaxed it:
P1; a 5.674, b 9.276, c 9.476, α 87.3, β 74.0, γ 75.1
Zn 0.664 0.466 0.328
Sb 0.061 0.037 0.987
Sb 0.812 0.402 0.936
Sb 0.296 0.924 0.595
Sb 0.835 0.074 0.363
Sb 0.132 0.604 0.061
Sb 0.466 0.838 0.187
Sb 0.584 0.173 0.723
Sb 0.379 0.215 0.194
Sb 0.744 0.797 0.811
Sb 0.399 0.566 0.678
Sb 0.104 0.320 0.575
Sb 0.034 0.649 0.405
O 0.664 0.266 0.281
O 0.579 0.017 0.265
O 0.254 0.784 0.048
O 0.781 0.780 0.018
O 0.087 0.254 0.984
O 0.574 0.263 0.005
O 0.315 0.989 0.792
O 0.802 0.999 0.790
O 0.069 0.477 0.737
O 0.855 0.277 0.760
O 0.839 0.209 0.525
O 0.607 0.017 0.547
O 0.556 0.733 0.561
O 0.125 0.754 0.736
O 0.308 0.542 0.224
O 0.833 0.628 0.246
O 0.358 0.025 0.075
O 0.350 0.524 0.486
O 0.895 0.475 0.476
Zn has 4 O at 1.92–2.18 Å; Sb has 3 or 4 O at 1.93–2.25 Å.

VASP's OSZICAR for S212 at 5 GPa, and the stress from its OUTCAR, to which the script adds a correction for the finite basis (the Pulay stress):
       N       E                     dE             d eps       ncg     rms          rms(c)
DAV:   1    -0.465943857233E+03   -0.46594E+03   -0.71578E+00 16016   0.294E+01    0.242E+00
DAV:   2    -0.465989731818E+03   -0.45875E-01   -0.89736E-01 16904   0.170E+01    0.146E+00
DAV:   3    -0.466008023938E+03   -0.18292E-01   -0.18202E-01 17480   0.473E+00    0.795E-01
DAV:   4    -0.466011896095E+03   -0.38722E-02   -0.30002E-02 17256   0.262E+00    0.478E-01
DAV:   5    -0.466012399058E+03   -0.50296E-03   -0.61336E-03 17416   0.138E+00    0.167E-01
DAV:   6    -0.466012393911E+03    0.51471E-05   -0.16192E-03 17472   0.543E-01    0.821E-02
DAV:   7    -0.466012388509E+03    0.54027E-05   -0.34019E-04 15976   0.223E-01    0.167E-02
DAV:   8    -0.466012390977E+03   -0.24682E-05   -0.49141E-05  8264   0.154E-01
   1 F= -.46601239E+03 E0= -.46601239E+03  d E =-.133774E-19
  in kB      47.80195    47.96445    48.04633     0.00073     0.03989     0.08277
  external pressure =       47.94 kB  Pullay stress =        0.00 kB

S233 at 5 GPa, as DFT relaxed it:
P1; a 5.644, b 9.249, c 9.439, α 86.6, β 74.3, γ 75.6
Zn 0.244 0.210 0.193
Sb 0.964 0.022 0.992
Sb 0.181 0.072 0.601
Sb 0.673 0.402 0.090
Sb 0.190 0.645 0.931
Sb 0.906 0.925 0.382
Sb 0.519 0.828 0.172
Sb 0.452 0.229 0.831
Sb 0.664 0.829 0.801
Sb 0.290 0.667 0.569
Sb 0.603 0.284 0.432
Sb 0.892 0.428 0.679
Sb 0.934 0.584 0.327
O 0.406 0.719 0.743
O 0.457 0.735 0.987
O 0.736 0.990 0.227
O 0.230 0.001 0.244
O 0.933 0.022 0.769
O 0.443 0.015 0.750
O 0.691 0.208 0.007
O 0.178 0.204 0.997
O 0.910 0.252 0.537
O 0.170 0.258 0.708
O 0.158 0.536 0.742
O 0.378 0.450 0.977
O 0.395 0.359 0.258
O 0.867 0.291 0.253
O 0.698 0.760 0.449
O 0.150 0.739 0.281
O 0.641 0.944 0.988
O 0.586 0.498 0.481
O 0.078 0.514 0.498
Zn has 4 O at 1.98–2.00 Å; Sb has 3 to 5 O at 1.93–2.39 Å (uncounted ones from 2.38).

VASP's OSZICAR for S233 at 5 GPa, and the stress from its OUTCAR, to which the script adds a correction for the finite basis (the Pulay stress):
       N       E                     dE             d eps       ncg     rms          rms(c)
DAV:   1    -0.465781085295E+03   -0.46578E+03   -0.74337E+00 16240   0.299E+01    0.243E+00
DAV:   2    -0.465836441434E+03   -0.55356E-01   -0.86737E-01 16336   0.178E+01    0.148E+00
DAV:   3    -0.465857166407E+03   -0.20725E-01   -0.19686E-01 17480   0.500E+00    0.763E-01
DAV:   4    -0.465861159144E+03   -0.39927E-02   -0.32383E-02 17128   0.265E+00    0.446E-01
DAV:   5    -0.465861540462E+03   -0.38132E-03   -0.67394E-03 17440   0.138E+00    0.180E-01
DAV:   6    -0.465861551111E+03   -0.10650E-04   -0.16763E-03 17480   0.529E-01    0.674E-02
DAV:   7    -0.465861554049E+03   -0.29377E-05   -0.36044E-04 16616   0.238E-01    0.172E-02
DAV:   8    -0.465861553007E+03    0.10415E-05   -0.55579E-05  8800   0.142E-01
   1 F= -.46586155E+03 E0= -.46586155E+03  d E =-.502505E-24
  in kB      48.08993    48.02708    47.97338    -0.00692     0.05642    -0.01534
  external pressure =       48.03 kB  Pullay stress =        0.00 kB

S366 at 5 GPa, as DFT relaxed it:
P1; a 5.712, b 9.301, c 9.551, α 87.9, β 72.9, γ 72.5
Zn 0.971 0.673 0.430
Sb 0.068 0.000 0.002
Sb 0.150 0.613 0.079
Sb 0.821 0.047 0.398
Sb 0.221 0.931 0.600
Sb 0.819 0.397 0.936
Sb 0.516 0.182 0.812
Sb 0.531 0.814 0.197
Sb 0.751 0.798 0.805
Sb 0.322 0.219 0.207
Sb 0.495 0.582 0.666
Sb 0.618 0.465 0.309
Sb 0.126 0.328 0.592
O 0.150 0.761 0.732
O 0.820 0.995 0.726
O 0.075 0.233 0.991
O 0.558 0.240 0.002
O 0.314 0.768 0.018
O 0.811 0.762 0.000
O 0.090 0.023 0.203
O 0.567 0.017 0.203
O 0.295 0.544 0.255
O 0.882 0.744 0.246
O 0.565 0.747 0.533
O 0.087 0.853 0.457
O 0.008 0.162 0.463
O 0.601 0.260 0.291
O 0.069 0.468 0.773
O 0.833 0.281 0.758
O 0.441 0.992 0.916
O 0.388 0.500 0.513
O 0.889 0.489 0.517
Zn has 5 O at 2.00–2.16 Å; Sb has 3 or 4 O at 1.94–2.22 Å.

VASP's OSZICAR for S366 at 5 GPa, and the stress from its OUTCAR, to which the script adds a correction for the finite basis (the Pulay stress):
       N       E                     dE             d eps       ncg     rms          rms(c)
DAV:   1    -0.465729984080E+03   -0.46573E+03   -0.71675E+00 15856   0.300E+01    0.245E+00
DAV:   2    -0.465762354583E+03   -0.32371E-01   -0.87365E-01 16600   0.178E+01    0.141E+00
DAV:   3    -0.465781813963E+03   -0.19459E-01   -0.20065E-01 17480   0.468E+00    0.826E-01
DAV:   4    -0.465785902673E+03   -0.40887E-02   -0.31570E-02 17168   0.278E+00    0.521E-01
DAV:   5    -0.465786565581E+03   -0.66291E-03   -0.72847E-03 17480   0.123E+00    0.180E-01
DAV:   6    -0.465786556120E+03    0.94612E-05   -0.17943E-03 17464   0.703E-01    0.831E-02
DAV:   7    -0.465786540312E+03    0.15808E-04   -0.39800E-04 16840   0.277E-01    0.142E-02
DAV:   8    -0.465786536977E+03    0.33355E-05   -0.46466E-05  8600   0.118E-01
   1 F= -.46578654E+03 E0= -.46578654E+03  d E =-.103314E-15
  in kB      47.34902    47.30345    47.43669    -0.03457     0.05560     0.00107
  external pressure =       47.36 kB  Pullay stress =        0.00 kB

Sb at 5 GPa, as DFT relaxed it:
R-3m; a 4.245, b 4.245, c 10.746, α 90.0, β 90.0, γ 120.0
Sb 6c 0.000 0.000 0.738
Sb has 6 neighbours at 2.89–3.20 Å.

VASP's OSZICAR for Sb at 5 GPa, and the stress from its OUTCAR, to which the script adds a correction for the finite basis (the Pulay stress):
       N       E                     dE             d eps       ncg     rms          rms(c)
DAV:   1    -0.505742280621E+02   -0.50574E+02   -0.66393E-01 48636   0.140E+01    0.559E-01
DAV:   2    -0.505808231288E+02   -0.65951E-02   -0.26570E-02 51756   0.161E+00    0.414E-01
DAV:   3    -0.505840525633E+02   -0.32294E-02   -0.66927E-03 46328   0.979E-01    0.277E-02
DAV:   4    -0.505840798825E+02   -0.27319E-04   -0.61925E-04 52740   0.463E-01    0.327E-02
DAV:   5    -0.505840642777E+02    0.15605E-04   -0.10203E-04 52520   0.309E-01    0.175E-02
DAV:   6    -0.505840774880E+02   -0.13210E-04   -0.16700E-05 46300   0.111E-01    0.775E-03
DAV:   7    -0.505840736308E+02    0.38572E-05   -0.14847E-06 30156   0.254E-02    0.260E-03
DAV:   8    -0.505840758640E+02   -0.22331E-05   -0.19402E-07 22744   0.213E-02    0.205E-03
DAV:   9    -0.505840755223E+02    0.34165E-06   -0.14525E-07 19940   0.901E-03
   1 F= -.50584076E+02 E0= -.50583486E+02  d E =-.117842E-02
  in kB      48.97875    48.97875    46.95341     0.00000     0.00000    -0.00000
  external pressure =       48.30 kB  Pullay stress =        0.00 kB

SbO2 at 5 GPa, as DFT relaxed it:
C2/c; a 11.959, b 4.796, c 5.289, α 90.0, β 105.9, γ 90.0
Sb 4e 0.000 0.725 0.250
Sb 4d 0.250 0.250 0.500
O 8f 0.407 0.089 0.532
O 8f 0.310 0.569 0.343
Sb has 4 or 6 O at 1.96–2.19 Å.

VASP's OSZICAR for SbO2 at 5 GPa, and the stress from its OUTCAR, to which the script adds a correction for the finite basis (the Pulay stress):
       N       E                     dE             d eps       ncg     rms          rms(c)
DAV:   1    -0.166701400361E+03   -0.16670E+03   -0.58420E+00 14332   0.516E+01    0.558E+00
DAV:   2    -0.166012869859E+03    0.68853E+00   -0.15911E+00 13940   0.395E+01    0.111E+00
DAV:   3    -0.166026422800E+03   -0.13553E-01   -0.41795E-01 14476   0.687E+00    0.108E+00
DAV:   4    -0.166026018941E+03    0.40386E-03   -0.20127E-02 14068   0.247E+00    0.106E+00
DAV:   5    -0.166027439302E+03   -0.14204E-02   -0.34013E-03 14324   0.111E+00    0.268E-01
DAV:   6    -0.166026322238E+03    0.11171E-02   -0.36917E-03 13676   0.184E+00    0.122E-01
DAV:   7    -0.166026359170E+03   -0.36932E-04   -0.54431E-04 13980   0.241E-01    0.936E-02
DAV:   8    -0.166026366247E+03   -0.70767E-05   -0.18077E-05  8124   0.966E-02    0.658E-02
DAV:   9    -0.166026349807E+03    0.16440E-04   -0.20943E-05  7796   0.144E-01    0.358E-02
DAV:  10    -0.166026351317E+03   -0.15105E-05   -0.50942E-06  6404   0.618E-02
   1 F= -.16602635E+03 E0= -.16602635E+03  d E =-.427181E-18
  in kB      46.55410    46.68781    46.71107    -0.00000     0.00000    -0.02234
  external pressure =       46.65 kB  Pullay stress =        0.00 kB
